# A search for hops corrected by DFT for S1: PtPb3Cl10

Its self-consistent runs
| Program | Functional | Cutoff (eV) | Cell | Å³/atom | k-points | Energy (eV) | Pressure (GPa) | Largest force (eV/Å) |
| --- | --- | --- | --- | --- | --- | --- | --- | --- |
| VASP | r2scan+rvv10 (charge +1) | 600 | Pb12Pt4Cl39 | 27.306 | 1 | −1160.42254 | −0.944 | 0.1459 |
| VASP | r2scan+rvv10 (charge +1) | 600 | Pb12Pt4Cl39 | 27.306 | 1 | −1160.44476 | −0.880 | 0.0150 |
| VASP | r2scan+rvv10 (charge +1) | 600 | Pb12Pt4Cl39 | 27.306 | 1 | −1160.15521 | −1.063 | 0.1570 |
| VASP | r2scan+rvv10 (charge +1) | 600 | Pb12Pt4Cl39 | 27.306 | 1 | −1160.17907 | −0.906 | 0.0133 |
| VASP | r2scan+rvv10 (charge +1) | 600 | Pb12Pt4Cl39 | 27.306 | 1 | −1159.88187 | −0.892 | 0.1827 |
| VASP | r2scan+rvv10 (charge +1) | 600 | Pb12Pt4Cl39 | 27.306 | 1 | −1159.90303 | −0.778 | 0.0136 |
| VASP | r2scan+rvv10 (charge +1) | 600 | Pb12Pt4Cl39 | 27.306 | 1 | −1159.66204 | −1.065 | 0.1561 |
| VASP | r2scan+rvv10 (charge +1) | 600 | Pb12Pt4Cl39 | 27.306 | 1 | −1159.68663 | −0.972 | 0.0274 |
| VASP | r2scan+rvv10 (charge +1) | 600 | Pb12Pt4Cl39 | 27.306 | 1 | −1159.65793 | −0.636 | 0.2347 |
| VASP | r2scan+rvv10 (charge +1) | 600 | Pb12Pt4Cl39 | 27.306 | 1 | −1159.68230 | −0.535 | 0.0150 |
| VASP | r2scan+rvv10 (charge +1) | 600 | Pb12Pt4Cl39 | 27.306 | 1 | −1159.68330 | −0.960 | 0.1317 |
| VASP | r2scan+rvv10 (charge +1) | 600 | Pb12Pt4Cl39 | 27.306 | 1 | −1159.70777 | −0.883 | 0.0205 |
| VASP | r2scan+rvv10 (charge +1) | 600 | Pb12Pt4Cl39 | 27.306 | 1 | −1159.71297 | −0.902 | 0.1345 |
| VASP | r2scan+rvv10 (charge +1) | 600 | Pb12Pt4Cl39 | 27.306 | 1 | −1159.73889 | −0.765 | 0.0240 |
